# A search under pressure: Pd2SCl6

DFT here is VASP in r²SCAN+rVV10.

S48 at 2.5 GPa, as DFT relaxed it:
P1; a 3.653, b 6.485, c 15.850, α 84.0, β 89.9, γ 89.5
Pd 0.516 0.426 0.837
Pd 0.017 0.096 0.158
Pd 0.016 0.925 0.837
Pd 0.516 0.596 0.158
S 0.611 0.268 0.462
S 0.111 0.751 0.533
Cl 0.277 0.977 0.603
Cl 0.258 0.156 0.923
Cl 0.766 0.368 0.071
Cl 0.777 0.694 0.752
Cl 0.268 0.824 0.246
Cl 0.759 0.196 0.749
Cl 0.268 0.325 0.244
Cl 0.275 0.656 0.924
Cl 0.768 0.868 0.072
Cl 0.776 0.531 0.394
Cl 0.297 0.488 0.601
Cl 0.795 0.041 0.393
Pd has 4 Cl at 2.30–2.32 Å; S–Cl contacts of 2.02–2.03 Å.

VASP's OSZICAR for S48 at 2.5 GPa, and the stress from its OUTCAR, to which the script adds a correction for the finite basis (the Pulay stress):
       N       E                     dE             d eps       ncg     rms          rms(c)
DAV:   1    -0.179419141704E+03   -0.17942E+03   -0.96697E+00  9560   0.266E+01    0.998E+00
DAV:   2    -0.182423678848E+03   -0.30045E+01   -0.76304E+01  9576   0.522E+01    0.261E+01
DAV:   3    -0.178491616848E+03    0.39321E+01   -0.12017E+02  9080   0.269E+01    0.458E+00
DAV:   4    -0.178365909668E+03    0.12571E+00   -0.12822E+00  8824   0.890E+00    0.308E+00
DAV:   5    -0.178268092434E+03    0.97817E-01   -0.35862E-01  9648   0.400E+00    0.206E+00
DAV:   6    -0.178218264887E+03    0.49828E-01   -0.79131E-02 10336   0.235E+00    0.128E+00
DAV:   7    -0.178190050725E+03    0.28214E-01   -0.41617E-02 10520   0.200E+00    0.627E-01
DAV:   8    -0.178183531996E+03    0.65187E-02   -0.33764E-02 10656   0.149E+00    0.340E-01
DAV:   9    -0.178184118364E+03   -0.58637E-03   -0.12906E-02  8632   0.615E-01    0.218E-01
DAV:  10    -0.178184071228E+03    0.47136E-04   -0.11016E-03  9128   0.266E-01    0.140E-01
DAV:  11    -0.178183940112E+03    0.13112E-03   -0.23191E-04 10296   0.186E-01    0.456E-02
DAV:  12    -0.178183915119E+03    0.24993E-04   -0.15770E-04  9720   0.881E-02    0.241E-02
DAV:  13    -0.178183922525E+03   -0.74051E-05   -0.93119E-05  7864   0.452E-02    0.149E-02
DAV:  14    -0.178183921686E+03    0.83861E-06   -0.29386E-06  4128   0.141E-02
   1 F= -.17818392E+03 E0= -.17818392E+03  d E =-.385090E-17
  in kB      22.55249    22.34861    22.51704     0.02845    -0.00392    -0.06691
  external pressure =       22.47 kB  Pullay stress =        0.00 kB

S65 at 2.5 GPa, as DFT relaxed it:
P-1; a 3.652, b 12.975, c 16.491, α 73.1, β 89.9, γ 89.4
Pd 2i 0.493 0.372 0.839
Pd 2i 0.998 0.378 0.161
Pd 2i 0.494 0.128 0.160
Pd 2i 0.997 0.122 0.839
S 2i 0.401 0.139 0.463
S 2i 0.894 0.362 0.537
Cl 2i 0.748 0.466 0.924
Cl 2i 0.235 0.280 0.754
Cl 2i 0.739 0.215 0.926
Cl 2i 0.248 0.530 0.751
Cl 2i 0.743 0.970 0.248
Cl 2i 0.245 0.285 0.073
Cl 2i 0.742 0.222 0.245
Cl 2i 0.243 0.035 0.074
Cl 2i 0.219 0.287 0.397
Cl 2i 0.692 0.458 0.604
Cl 2i 0.215 0.043 0.395
Cl 2i 0.734 0.213 0.604
Pd has 4 Cl at 2.30–2.32 Å; S–Cl contacts of 2.02–2.03 Å.

VASP's OSZICAR for S65 at 2.5 GPa, and the stress from its OUTCAR, to which the script adds a correction for the finite basis (the Pulay stress):
       N       E                     dE             d eps       ncg     rms          rms(c)
DAV:   1    -0.356379828665E+03   -0.35638E+03   -0.69759E+00  8752   0.115E+01    0.389E+00
DAV:   2    -0.356322752740E+03    0.57076E-01   -0.97075E-01  9936   0.570E+00    0.291E+00
DAV:   3    -0.356327746989E+03   -0.49942E-02   -0.20144E-01 10088   0.246E+00    0.194E+00
DAV:   4    -0.356331233795E+03   -0.34868E-02   -0.31896E-02 11572   0.964E-01    0.686E-01
DAV:   5    -0.356332136208E+03   -0.90241E-03   -0.86624E-03 10600   0.403E-01    0.201E-01
DAV:   6    -0.356332003243E+03    0.13297E-03   -0.13521E-03 10912   0.212E-01    0.151E-01
DAV:   7    -0.356332023624E+03   -0.20381E-04   -0.52789E-04  9240   0.875E-02    0.541E-02
DAV:   8    -0.356332017660E+03    0.59639E-05   -0.68839E-05  7866   0.540E-02
   1 F= -.35633202E+03 E0= -.35633202E+03  d E =-.510017E-23
  in kB      22.51287    21.20088    22.25111    -0.10916     0.03400    -0.01002
  external pressure =       21.99 kB  Pullay stress =        0.00 kB

S80 at 2.5 GPa, as DFT relaxed it:
P-1; a 3.653, b 6.481, c 15.882, α 84.0, β 89.3, γ 89.4
Pd 2i 0.508 0.414 0.339
Pd 2i 0.992 0.087 0.660
S 2i 0.895 0.259 0.960
Cl 2i 0.283 0.968 0.106
Cl 2i 0.250 0.143 0.425
Cl 2i 0.741 0.357 0.573
Cl 2i 0.770 0.683 0.254
Cl 2i 0.240 0.815 0.748
Cl 2i 0.697 0.522 0.897
Pd has 4 Cl at 2.30–2.32 Å; S–Cl contacts of 2.02 Å.

VASP's OSZICAR for S80 at 2.5 GPa, and the stress from its OUTCAR, to which the script adds a correction for the finite basis (the Pulay stress):
       N       E                     dE             d eps       ncg     rms          rms(c)
DAV:   1    -0.178128945716E+03   -0.17813E+03   -0.38229E+00  7336   0.120E+01    0.310E+00
DAV:   2    -0.178120569082E+03    0.83766E-02   -0.45937E-01  9997   0.549E+00    0.201E+00
DAV:   3    -0.178116358296E+03    0.42108E-02   -0.49541E-02  9232   0.222E+00    0.123E+00
DAV:   4    -0.178117783884E+03   -0.14256E-02   -0.34000E-02  9818   0.108E+00    0.224E-01
DAV:   5    -0.178117635581E+03    0.14830E-03   -0.90328E-03  8672   0.678E-01    0.198E-01
DAV:   6    -0.178117527997E+03    0.10758E-03   -0.90264E-04  9072   0.195E-01    0.140E-01
DAV:   7    -0.178117500008E+03    0.27989E-04   -0.19820E-04  9136   0.915E-02    0.670E-02
DAV:   8    -0.178117492319E+03    0.76898E-05   -0.12651E-04  8632   0.764E-02    0.293E-02
DAV:   9    -0.178117494146E+03   -0.18273E-05   -0.23993E-05  5920   0.261E-02
   1 F= -.17811749E+03 E0= -.17811749E+03  d E =-.399919E-13
  in kB      22.88873    22.96333    22.90739    -0.02340    -0.03718    -0.02492
  external pressure =       22.92 kB  Pullay stress =        0.00 kB

S2 at 2.5 GPa, as DFT relaxed it:
P-1; a 7.090, b 7.523, c 8.481, α 115.5, β 97.8, γ 97.6
Pd 2i 0.627 0.056 0.691
Pd 1c 0.000 0.500 0.000
Pd 1e 0.500 0.500 0.000
S 2i 0.345 0.233 0.313
Cl 2i 0.890 0.677 0.593
Cl 2i 0.693 0.076 0.334
Cl 2i 0.743 0.869 0.954
Cl 2i 0.249 0.620 0.900
Cl 2i 0.452 0.642 0.288
Cl 2i 0.957 0.195 0.747
Pd has 4 S/Cl at 2.19–2.35 Å; S–Cl contacts of 2.02–2.03 Å.

VASP's OSZICAR for S2 at 2.5 GPa, and the stress from its OUTCAR, to which the script adds a correction for the finite basis (the Pulay stress):
       N       E                     dE             d eps       ncg     rms          rms(c)
DAV:   1    -0.178585177957E+03   -0.17859E+03   -0.36336E+00  5830   0.104E+01    0.295E+00
DAV:   2    -0.178598691469E+03   -0.13514E-01   -0.28841E-01  9800   0.348E+00    0.212E+00
DAV:   3    -0.178599323703E+03   -0.63223E-03   -0.19720E-02  8710   0.135E+00    0.120E+00
DAV:   4    -0.178600310633E+03   -0.98693E-03   -0.94336E-03  8968   0.793E-01    0.187E-01
DAV:   5    -0.178600329773E+03   -0.19141E-04   -0.10339E-03  8352   0.241E-01    0.915E-02
DAV:   6    -0.178600325746E+03    0.40271E-05   -0.17696E-04  8800   0.106E-01    0.429E-02
DAV:   7    -0.178600331887E+03   -0.61406E-05   -0.21024E-05  5508   0.511E-02    0.186E-02
DAV:   8    -0.178600332459E+03   -0.57228E-06   -0.78852E-06  3752   0.253E-02
   1 F= -.17860033E+03 E0= -.17860033E+03  d E =-.335185E-23
  in kB      22.68453    22.89372    22.98654    -0.37656    -0.02497    -0.10763
  external pressure =       22.85 kB  Pullay stress =        0.00 kB

PdCl2 at 2.5 GPa, as DFT relaxed it:
P21/c; a 5.350, b 3.650, c 6.443, α 90.0, β 107.8, γ 90.0
Pd 2c 0.000 0.500 0.000
Cl 4e 0.269 0.744 0.817
Pd has 4 Cl at 2.30–2.31 Å.

VASP's OSZICAR for PdCl2 at 2.5 GPa, and the stress from its OUTCAR, to which the script adds a correction for the finite basis (the Pulay stress):
       N       E                     dE             d eps       ncg     rms          rms(c)
DAV:   1    -0.692257415267E+02   -0.69226E+02   -0.12927E+00  5672   0.112E+01    0.185E+00
DAV:   2    -0.692232917204E+02    0.24498E-02   -0.83371E-02  7040   0.459E+00    0.117E+00
DAV:   3    -0.692246261013E+02   -0.13344E-02   -0.79302E-03  6944   0.116E+00    0.756E-01
DAV:   4    -0.692253149574E+02   -0.68886E-03   -0.24795E-03  6536   0.487E-01    0.116E-01
DAV:   5    -0.692253145874E+02    0.37002E-06   -0.25072E-04  7008   0.192E-01    0.526E-02
DAV:   6    -0.692253173362E+02   -0.27488E-05   -0.41456E-05  6792   0.782E-02    0.245E-02
DAV:   7    -0.692253177475E+02   -0.41133E-06   -0.62121E-06  4808   0.250E-02
   1 F= -.69225318E+02 E0= -.69225318E+02  d E =-.234152E-22
  in kB      21.84301    21.68771    22.20796     0.00000     0.00000    -0.06774
  external pressure =       21.91 kB  Pullay stress =        0.00 kB

PdS2Cl6 at 2.5 GPa, as DFT relaxed it:
P-1; a 4.746, b 5.671, c 7.780, α 101.1, β 97.8, γ 101.7
Pd 1a 0.000 0.000 0.000
S 2i 0.304 0.301 0.222
Cl 2i 0.044 0.545 0.239
Cl 2i 0.344 0.105 0.827
Cl 2i 0.291 0.194 0.454
Pd has 4 S/Cl at 2.27–2.31 Å; S–Cl contacts of 2.02–2.03 Å.

VASP's OSZICAR for PdS2Cl6 at 2.5 GPa, and the stress from its OUTCAR, to which the script adds a correction for the finite basis (the Pulay stress):
       N       E                     dE             d eps       ncg     rms          rms(c)
DAV:   1    -0.751021294075E+02   -0.75102E+02   -0.17329E+00  3876   0.109E+01    0.233E+00
DAV:   2    -0.750722436869E+02    0.29886E-01   -0.18698E-01  5384   0.727E+00    0.140E+00
DAV:   3    -0.750717170050E+02    0.52668E-03   -0.30636E-02  4718   0.229E+00    0.897E-01
DAV:   4    -0.750719093563E+02   -0.19235E-03   -0.89146E-03  4496   0.603E-01    0.143E-01
DAV:   5    -0.750718771711E+02    0.32185E-04   -0.14198E-03  4926   0.382E-01    0.755E-02
DAV:   6    -0.750718556676E+02    0.21504E-04   -0.19772E-04  5208   0.183E-01    0.387E-02
DAV:   7    -0.750718569783E+02   -0.13107E-05   -0.35545E-05  3744   0.335E-02    0.128E-02
DAV:   8    -0.750718596963E+02   -0.27181E-05   -0.68501E-06  3016   0.169E-02    0.431E-03
DAV:   9    -0.750718592816E+02    0.41476E-06   -0.14175E-06  2290   0.123E-02
   1 F= -.75071859E+02 E0= -.75071859E+02  d E =-.363013E-23
  in kB      23.79747    23.68478    23.55268     0.09800     0.21826     0.03640
  external pressure =       23.68 kB  Pullay stress =        0.00 kB
